# A search for the whole electrode reaction for S1: Cr2Se2O7

Its self-consistent runs, the preliminary ones and those for corrections included. Energies and band edges depend on the cutoff and k-points, and different programs and functionals share no zero
| Program | Functional | Cutoff (eV) | Cell | Å³/atom | k-points | Energy (eV) | Pressure (GPa) | Largest force (eV/Å) |
| --- | --- | --- | --- | --- | --- | --- | --- | --- |
| VASP | r2scan+rvv10 (spin) | 500 | Cr4O6 | 9.773 | 13 | −125.14555 |  | 0.0436 |
| VASP | r2scan+rvv10 (spin) | 600 | Cr4O6 | 9.686 | 10 | −125.20748 | 0.102 | 0.0005 |
| VASP | r2scan+rvv10 | 500 | Cr4O6 | 9.686 | 13 | −117.00098 |  | 1.2994 |
| VASP | r2scan+rvv10 (spin) | 500 | Cr4O6 | 9.686 | 13 | −125.14691 |  | 0.0029 |
| VASP | r2scan+rvv10 (spin) | 500 | Cr4O6 | 9.686 | 13 | −125.13954 |  | 0.4577 |
| VASP | r2scan+rvv10 (spin) | 500 | Cr4O6 | 9.686 | 13 | −125.25606 |  | 0.2017 |
| VASP | r2scan+rvv10 (spin) | 500 | Cr4O6 | 9.686 | 13 | −125.39213 |  | 0.3998 |
| VASP | r2scan+rvv10 (spin) | 500 | Cr8O12 | 9.686 | 16 | −250.62409 |  | 0.5019 |
| VASP | r2scan+rvv10 (spin) | 600 | Cr4O6 | 9.569 | 10 | −125.51719 | 0.011 | 0.0075 |
| VASP | r2scan+rvv10 (spin) | 600 | Cr8O12 | 9.587 | 8 | −250.88161 | 0.012 | 0.0080 |
| VASP | r2scan+rvv10 (spin) | 500 | Cr4Se6O18 | 14.634 | 6 | −293.92446 |  | 0.1885 |
| VASP | r2scan+rvv10 (spin) | 600 | Cr4Se6O18 | 13.552 | 4 | −294.27061 | 0.061 | 0.0071 |
| VASP | r2scan+rvv10 | 500 | Cr4Se6O18 | 13.552 | 6 | −284.11937 |  | 0.8882 |
| VASP | r2scan+rvv10 (spin) | 500 | Cr4Se6O18 | 13.552 | 6 | −294.22178 |  | 0.0222 |
| VASP | r2scan+rvv10 (spin) | 500 | Cr4Se6O18 | 13.552 | 6 | −294.27627 |  | 0.1944 |
| VASP | r2scan+rvv10 (spin) | 500 | Cr4Se6O18 | 13.552 | 6 | −294.22489 |  | 0.0254 |
| VASP | r2scan+rvv10 (spin) | 500 | Cr4Se6O18 | 13.552 | 6 | −294.30361 |  | 0.1927 |
| VASP | r2scan+rvv10 (spin) | 600 | Cr4Se6O18 | 13.552 | 12 | −294.35351 | −0.113 | 0.1761 |
| VASP | r2scan+rvv10 (spin) | 500 | Li2O1 | 7.961 | 16 | −19.90133 |  | 0.0000 |
| VASP | r2scan+rvv10 | 600 | Li2O1 | 7.968 | 10 | −19.90801 | 0.002 | 0.0000 |
| VASP | r2scan+rvv10 | 600 | Li2O1 | 7.968 | 35 | −19.90823 | 0.003 | 0.0000 |
| VASP | r2scan+rvv10 (spin) | 500 | Li2Se1 | 17.959 | 10 | −26.54861 |  | 0.0000 |
| VASP | r2scan+rvv10 | 600 | Li2Se1 | 17.710 | 8 | −26.54874 | −0.004 | 0.0000 |
| VASP | r2scan+rvv10 | 600 | Li2Se1 | 17.710 | 20 | −26.55889 | −0.231 | 0.0000 |
| VASP | r2scan+rvv10 (spin) | 500 | Li16O8 | 7.962 | 12 | −159.20865 |  | 0.0279 |
| VASP | r2scan+rvv10 | 600 | Li16O8 | 7.965 | 8 | −159.26018 | −0.021 | 0.0316 |
| VASP | r2scan+rvv10 | 600 | Li16O8 | 7.965 | 27 | −159.26097 | −0.023 | 0.0314 |
| VASP | r2scan+rvv10 (spin) | 500 | Cr1 | 11.287 | 29 | −16.23287 |  | 0.0000 |
| VASP | r2scan+rvv10 | 600 | Cr1 | 11.220 | 72 | −16.24287 | 0.276 | 0.0000 |
| VASP | r2scan+rvv10 (spin) | 500 | Cr1 | 11.220 | 145 | −16.23007 |  | 0.0000 |
| VASP | r2scan+rvv10 | 500 | Cr1 | 11.220 | 145 | −16.23007 |  | 0.0000 |
| VASP | r2scan+rvv10 (spin) | 500 | Cr2 | 11.220 | 85 | −32.76103 |  | 0.0000 |
| VASP | r2scan+rvv10 (spin) | 500 | Cr2 | 11.220 | 333 | −32.45918 |  | 0.0000 |
| VASP | r2scan+rvv10 (spin) | 500 | Cr4 | 11.220 | 45 | −64.91827 |  | 0.0000 |
| VASP | r2scan+rvv10 (spin) | 500 | Cr4 | 11.220 | 115 | −64.92088 |  | 0.0002 |
| VASP | r2scan+rvv10 (spin) | 500 | Cr1 | 12.804 | 120 | −16.06865 |  | 0.0000 |
| VASP | r2scan+rvv10 (spin) | 500 | Cr2 | 12.804 | 70 | −32.92302 |  | 0.0000 |
| VASP | r2scan+rvv10 (spin) | 500 | Cr1 | 12.804 | 125 | −16.07335 |  | 0.0000 |
| VASP | r2scan+rvv10 (spin) | 600 | Cr2 | 12.816 | 44 | −32.94924 | −0.121 | 0.0000 |
| VASP | r2scan+rvv10 (spin) | 600 | Cr2 | 12.816 | 168 | −32.94986 | −0.245 | 0.0000 |
| VASP | r2scan+rvv10 (spin) | 500 | Cr1 | 12.816 | 120 | −16.06650 |  | 0.0000 |
| VASP | r2scan+rvv10 (spin) | 500 | Cr2 | 12.816 | 70 | −32.92281 |  | 0.0000 |
| VASP | r2scan+rvv10 (spin) | 500 | Cr1 | 12.816 | 125 | −16.07122 |  | 0.0000 |
| VASP | r2scan+rvv10 (spin) | 500 | Cr2 | 12.816 | 333 | −32.14680 |  | 0.0000 |
| VASP | r2scan+rvv10 (spin) | 500 | Cr1 | 12.816 | 145 | −16.07361 |  | 0.0000 |

Further known sources of error: the choice of spin order or orbital filling.
